# Local structure and the atoms' vibrations: K12Mg4Zn3Sn5F36, polymorph S60

The nominal charges in K12Mg4Zn3Sn5F36 are K +1, Mg +2, Zn +2, Sn +2 and F -1.

Local structure and the atoms' vibrations of polymorph S60: near contacts, from the learned potential's harmonic phonons
| Pair | Contacts in the primitive cell | Mean length (Å) | Static variance (Å²) | Thermal σ² at 20 K (Å²) | At 300 K | Range of lengths (Å) | Range of σ² at 300 K |
| --- | --- | --- | --- | --- | --- | --- | --- |
| Mg–F | 24 | 1.972 | 0.0007 | 0.0037 | 0.0054 | 1.925 to 2.024 | 0.0044 to 0.0072 |
| K–F | 116 | 2.803 | 0.0155 | 0.0084 | 0.0289 | 2.559 to 3.318 | 0.0122 to 0.1089 |
| Zn–F | 18 | 2.029 | 0.0022 | 0.0034 | 0.0062 | 1.993 to 2.208 | 0.0047 to 0.0194 |
| Sn–F | 17 | 2.100 | 0.0040 | 0.0028 | 0.0047 | 2.012 to 2.239 | 0.0029 to 0.0120 |

The atoms' vibrations in S60, where β is the reduced partition function ratio for a nominal isotope one unit heavier than the element's mean mass
| Element | Kinetic energy at 300 K (meV) | Mean force constant (N/m) | 1000 ln β per mass unit at 300 K | At 600 K |
| --- | --- | --- | --- | --- |
| F | 44.64 | 93 | 11.34 | 2.95 |
| Mg | 49.12 | 213 | 15.81 | 4.16 |
| K | 40.27 | 47 | 1.44 | 0.36 |
| Zn | 42.34 | 191 | 2.08 | 0.53 |
| Sn | 40.92 | 212 | 0.69 | 0.18 |

Limits and warnings
The motion is harmonic, so the peaks are symmetric. These values have no error bar of their own.
In S60 49% of the rms force at 600 K isn't harmonic, so its values at that temperature and above are rough.
For K in S60 44% of the rms force isn't harmonic at 300 K, so that element's motion is rough from there.
No separate long-range electric term is added to the phonons, so the splitting of longitudinal from transverse optical modes is missing at Γ and rough near it.
The K–F shell has no clear end, as the next distance after 3.318 Å is 3.470 Å.

Wall time and hardware
The phonons, the pair distributions and the neutron spectra together, in the learned potential, for S60 (60 atoms in the cell): 136 s on one H100 and 20 CPU cores, both shared with up to five other calculations.
